# HSE06 under pressure for F1-1: Au5I4Cl

Its self-consistent runs, the preliminary ones and those for corrections included. Energies and band edges depend on the cutoff and k-points, and different programs and functionals share no zero. A gap that is reported also takes in k-points off these meshes
| Program | Functional | Cutoff (eV) | Cell | Å³/atom | k-points | Energy (eV) | Band edges on its mesh (eV) | Pressure (GPa) | Largest force (eV/Å) |
| --- | --- | --- | --- | --- | --- | --- | --- | --- | --- |
| Our DFT code | r2scan+rvv10 | 500 | Au20I16Cl4 | 31.062 | 20 | −387958.84807 | 8.0657 9.8247 | −0.202 | 0.0008 |
| Our DFT code | r2scan+rvv10 | 500 | Au20I16Cl4 | 31.374 | 20 | −387958.81777 | 7.9127 9.7186 | −0.359 | 0.0012 |
| Our DFT code | r2scan+rvv10 | 500 | Au20I16Cl4 | 31.374 | 20 | −387958.81928 | 7.9093 9.7145 | −0.348 | 0.0005 |
| Our DFT code | r2scan+rvv10 | 500 | Au20I16Cl4 | 31.374 | 20 | −387958.83387 | 7.9187 9.6800 | −0.340 | 0.0007 |
| Our DFT code | r2scan+rvv10 | 500 | Au20I16Cl4 | 31.062 | 20 | −387958.84282 | 8.0653 9.8150 | −0.199 | 0.0011 |
| Our DFT code | r2scan+rvv10 | 500 | Au20I16Cl4 | 31.062 | 20 | −387958.84123 | 8.0660 9.8211 | −0.198 | 0.0006 |
| Our DFT code | r2scan+rvv10 | 500 | Au20I16Cl4 | 31.062 | 20 | −387958.84165 | 8.0692 9.8245 | −0.208 | 0.0010 |
| Our DFT code | r2scan+rvv10 | 500 | Au20I16Cl4 | 30.447 | 20 | −387958.85275 | 8.3768 10.0753 | 0.136 | 0.0006 |
| Our DFT code | r2scan+rvv10 | 500 | Au20I16Cl4 | 31.689 | 20 | −387958.79497 | 7.7625 9.5824 | −0.486 | 0.0021 |
| Our DFT code | r2scan+rvv10 | 500 | Au20I16Cl4 | 30.447 | 20 | −387958.85258 | 8.3768 10.0758 | 0.136 | 0.0006 |
| Our DFT code | r2scan+rvv10 | 500 | Au20I16Cl4 | 31.689 | 20 | −387958.79515 | 7.7625 9.5820 | −0.485 | 0.0021 |
| Our DFT code | hse06 | 500 | Au20I16Cl4 | 31.062 | 3 | −387651.46225 | 7.7286 10.0887 |  |  |
| Our DFT code | r2scan+rvv10 | 500 | Au20I16Cl4 | 30.447 | 7 | −387958.85368 | 8.3770 10.0973 |  |  |
| Our DFT code | r2scan+rvv10 | 500 | Au20I16Cl4 | 31.062 | 7 | −387958.84930 | 8.0659 9.8471 |  |  |
| Our DFT code | r2scan+rvv10 | 500 | Au20I16Cl4 | 31.689 | 7 | −387958.79626 | 7.7627 9.6047 |  |  |
| Our DFT code | hse06 | 500 | Au20I16Cl4 | 30.447 | 3 | −387651.16232 | 8.0402 10.3255 |  |  |
| Our DFT code | hse06 | 500 | Au20I16Cl4 | 31.062 | 3 | −387651.45922 | 7.7267 10.0839 |  |  |
| Our DFT code | hse06 | 500 | Au20I16Cl4 | 31.689 | 3 | −387651.71021 | 7.4209 9.8507 |  |  |
